# Powder patterns and thermal motion: Na15TaVSbO15, polymorph S8

DFT here is VASP in r²SCAN+rVV10.

The nominal charges in Na15TaVSbO15 are Na +1, Ta +5, V +5, Sb +5 and O -2.

Conventional cell of polymorph S8 at 300 K, from DFT's static cell and the learned potential's expansion by zero-point and thermal motion together
| Space group | a (Å) | b | c | α (°) | β | γ |
| --- | --- | --- | --- | --- | --- | --- |
| P1 | 6.413 | 8.675 | 8.695 | 106.8 | 101.5 | 100.6 |

Its highest X-ray peaks from 2θ = 3.1° to 70°, simulated for a wavelength of 1.5406 Å and lines 0.12° wide, each given by the reflection that adds the most at its top, and how far the learned potential's own cell would shift that
| h k l | d (Å) | 2θ (°) | Peak's height (highest = 100) | Shift in 2θ (°) |
| --- | --- | --- | --- | --- |
| 1 0 0 | 6.074 | 14.57 | 84 | −0.05 |
| 0 2 −1 | 4.201 | 21.13 | 100 | −0.18 |
| 0 3 0 | 2.676 | 33.46 | 64 | −0.21 |
| 0 3 −3 | 2.324 | 38.72 | 73 | −0.37 |
| −2 2 2 | 2.304 | 39.07 | 72 | −0.13 |
| 2 1 1 | 2.276 | 39.57 | 66 | −0.16 |

Mean square displacements in S8 at 300 K, in the learned potential (Å²)
| O | Na | V | Sb | Ta |
| --- | --- | --- | --- | --- |
| 0.0090 | 0.0116 | 0.0066 | 0.0043 | 0.0057 |

Limits and warnings
Texture, absorption, anomalous scattering and diffuse scattering are left out.
For Na in S8 42% of the rms force isn't harmonic at 600 K, so that element's motion is rough from there.
No separate long-range electric term is added to the phonons, so the splitting of longitudinal from transverse optical modes is missing at Γ and rough near it.
